# Thermodynamic integration for S6: Tl4Bi3Sb13

Its self-consistent runs, the preliminary ones and those for corrections included. Energies and band edges depend on the cutoff and k-points, and different programs and functionals share no zero
| Program | Functional | Cutoff (eV) | Cell | Å³/atom | k-points | Energy (eV) | Pressure (GPa) | Largest force (eV/Å) |
| --- | --- | --- | --- | --- | --- | --- | --- | --- |
| VASP | r2scan+rvv10 | 600 | Tl8Bi6Sb26 | 31.241 | 19 | −1425.79954 | −0.041 | 0.0568 |
| VASP | r2scan+rvv10 | 600 | Tl16Bi12Sb52 | 32.487 | 7 | −2839.67219 | −0.501 | 1.8552 |
| VASP | r2scan+rvv10 | 600 | Tl8Bi6Sb26 | 35.563 | 10 | −1412.29544 | −0.566 | 2.1303 |
| VASP | r2scan+rvv10 | 600 | Tl16Bi12Sb52 | 31.336 | 6 | −2848.98773 | 0.126 | 1.1537 |
| VASP | r2scan+rvv10 | 600 | Tl16Bi12Sb52 | 36.903 | 7 | −2823.03700 | −0.297 | 2.0482 |
| VASP | r2scan+rvv10 | 600 | Tl8Bi6Sb26 | 34.215 | 10 | −1414.32507 | −1.201 | 1.1478 |
| VASP | r2scan+rvv10 | 600 | Tl16Bi12Sb52 | 32.558 | 6 | −2841.49833 | −1.324 | 1.7215 |
| VASP | r2scan+rvv10 | 600 | Tl16Bi12Sb52 | 31.876 | 7 | −2843.84805 | −0.350 | 1.6162 |
| VASP | r2scan+rvv10 | 600 | Tl8Bi6Sb26 | 36.410 | 10 | −1413.14229 | −1.217 | 1.5646 |
| VASP | r2scan+rvv10 | 600 | Tl16Bi12Sb52 | 32.758 | 6 | −2844.74529 | −1.147 | 1.2253 |
| VASP | r2scan+rvv10 | 600 | Tl16Bi12Sb52 | 31.867 | 7 | −2847.94134 | −0.781 | 1.0736 |
| VASP | r2scan+rvv10 | 600 | Tl8Bi6Sb26 | 31.485 | 10 | −1423.20079 | 0.170 | 1.7673 |
| VASP | r2scan+rvv10 | 600 | Tl16Bi12Sb52 | 37.992 | 6 | −2823.24917 | −0.997 | 2.2411 |
